# Local structure and the atoms' vibrations: Ti6Sn2PbBr36, polymorph S293

The nominal charges in Ti6Sn2PbBr36 are Ti +4, Sn +4, Pb +4 and Br -1.

Local structure and the atoms' vibrations of polymorph S293: near contacts, from the learned potential's harmonic phonons
| Pair | Contacts in the primitive cell | Mean length (Å) | Static variance (Å²) | Thermal σ² at 20 K (Å²) | At 300 K | Range of lengths (Å) | Range of σ² at 300 K |
| --- | --- | --- | --- | --- | --- | --- | --- |
| Ti–Br | 24 | 2.315 | 0.0000 | 0.0015 | 0.0023 | 2.309 to 2.318 | 0.0023 to 0.0023 |
| Sn–Br | 8 | 2.434 | 0.0000 | 0.0013 | 0.0023 | 2.431 to 2.435 | 0.0023 to 0.0023 |
| Pb–Br | 4 | 2.519 | 0.0000 | 0.0013 | 0.0027 | 2.516 to 2.524 | 0.0026 to 0.0027 |

The atoms' vibrations in S293, where β is the reduced partition function ratio for a nominal isotope one unit heavier than the element's mean mass
| Element | Kinetic energy at 300 K (meV) | Mean force constant (N/m) | 1000 ln β per mass unit at 300 K | At 600 K |
| --- | --- | --- | --- | --- |
| Ti | 46.86 | 324 | 6.40 | 1.67 |
| Br | 40.06 | 84 | 0.61 | 0.16 |
| Sn | 41.64 | 277 | 0.93 | 0.24 |
| Pb | 40.17 | 234 | 0.26 | 0.07 |

Limits and warnings
The motion is harmonic, so the peaks are symmetric. These values have no error bar of their own.
In S293 41% of the rms force at 300 K isn't harmonic, so its values at that temperature and above are rough.
No separate long-range electric term is added to the phonons, so the splitting of longitudinal from transverse optical modes is missing at Γ and rough near it.

Wall time and hardware
The phonons, the pair distributions and the neutron spectra together, in the learned potential, for S293 (45 atoms in the cell): 36 s on one H100 and 20 CPU cores, both shared with up to five other calculations.
